# A pull to the peak of the stress for S15: RbVPo3

Its self-consistent runs, the preliminary ones and those for corrections included. Energies and band edges depend on the cutoff and k-points, and different programs and functionals share no zero
| Program | Functional | Cutoff (eV) | Cell | Å³/atom | k-points | Energy (eV) | Pressure (GPa) | Largest force (eV/Å) |
| --- | --- | --- | --- | --- | --- | --- | --- | --- |
| Our DFT code | r2scan+rvv10 (spin) | 500 | Rb2V2Po6 | 33.432 | 9 | −113801.71440 | −0.102 | 0.0339 |
| Our DFT code | r2scan+rvv10 (spin) | 500 | Rb2V2Po6 | 33.422 | 20 | −113801.62744 | 0.008 | 0.0040 |
| Our DFT code | r2scan+rvv10 (spin) | 500 | Rb2V2Po6 | 33.422 | 40 | −113801.61749 | 0.022 | 0.0071 |
| Our DFT code | r2scan+rvv10 (spin) | 500 | Rb2V2Po6 | 33.568 | 28 | −113801.61301 | −0.152 | 0.0004 |
| Our DFT code | r2scan+rvv10 (spin) | 500 | Rb2V2Po6 | 34.046 | 28 | −113801.60520 | −0.506 | 0.0000 |
| Our DFT code | r2scan+rvv10 (spin) | 500 | Rb2V2Po6 | 33.549 | 28 | −113801.61318 | −0.139 | 0.0013 |
| Our DFT code | r2scan+rvv10 (spin) | 500 | Rb2V2Po6 | 33.910 | 28 | −113801.55872 | −0.500 | 0.0017 |
| Our DFT code | r2scan+rvv10 (spin) | 500 | Rb2V2Po6 | 33.853 | 28 | −113801.55884 | −0.450 | 0.0000 |
| Our DFT code | r2scan+rvv10 (spin) | 500 | Rb2V2Po6 | 33.867 | 28 | −113801.55871 | −0.460 | 0.0012 |
| Our DFT code | r2scan+rvv10 (spin) | 500 | Rb2V2Po6 | 34.241 | 28 | −113801.40410 | −0.687 | 0.0001 |
| Our DFT code | r2scan+rvv10 (spin) | 500 | Rb2V2Po6 | 34.411 | 28 | −113801.40433 | −0.837 | 0.0000 |
| Our DFT code | r2scan+rvv10 (spin) | 500 | Rb2V2Po6 | 34.366 | 28 | −113801.40456 | −0.798 | 0.0000 |
| Our DFT code | r2scan+rvv10 (spin) | 500 | Rb2V2Po6 | 34.814 | 28 | −113801.19417 | −0.935 | 0.0001 |
| Our DFT code | r2scan+rvv10 (spin) | 500 | Rb2V2Po6 | 34.885 | 28 | −113801.19419 | −0.998 | 0.0000 |
| Our DFT code | r2scan+rvv10 (spin) | 500 | Rb2V2Po6 | 35.358 | 28 | −113800.94779 | −1.055 | 0.0003 |
| Our DFT code | r2scan+rvv10 (spin) | 500 | Rb2V2Po6 | 35.499 | 28 | −113800.94817 | −1.180 | 0.0000 |
| Our DFT code | r2scan+rvv10 (spin) | 500 | Rb2V2Po6 | 36.076 | 28 | −113800.77913 | −1.020 | 0.0003 |
| Our DFT code | r2scan+rvv10 (spin) | 500 | Rb2V2Po6 | 35.386 | 28 | −113800.79656 | −0.390 | 0.0005 |
| Our DFT code | r2scan+rvv10 (spin) | 500 | Rb2V2Po6 | 35.397 | 28 | −113800.79677 | −0.401 | 0.0014 |
| Our DFT code | r2scan+rvv10 (spin) | 500 | Rb2V2Po6 | 35.197 | 28 | −113801.07689 | −1.102 | 0.0001 |
| Our DFT code | r2scan+rvv10 (spin) | 500 | Rb2V2Po6 | 35.156 | 28 | −113801.07672 | −1.066 | 0.0000 |
| Our DFT code | r2scan+rvv10 (spin) | 500 | Rb2V2Po6 | 35.793 | 28 | −113800.82508 | −1.046 | 0.0002 |
| Our DFT code | r2scan+rvv10 (spin) | 500 | Rb2V2Po6 | 35.195 | 28 | −113800.83954 | −0.485 | 0.0005 |
| Our DFT code | r2scan+rvv10 (spin) | 500 | Rb2V2Po6 | 35.145 | 28 | −113800.83976 | −0.428 | 0.0043 |
| Our DFT code | r2scan+rvv10 (spin) | 500 | Rb2V2Po6 | 35.154 | 28 | −113800.83966 | −0.439 | 0.0035 |
| Our DFT code | r2scan+rvv10 (spin) | 500 | Rb2V2Po6 | 35.328 | 28 | −113801.01409 | −1.127 | 0.0000 |
| Our DFT code | r2scan+rvv10 (spin) | 500 | Rb2V2Po6 | 35.668 | 28 | −113800.87766 | −1.222 | 0.0001 |
| Our DFT code | r2scan+rvv10 (spin) | 500 | Rb2V2Po6 | 35.638 | 28 | −113800.87729 | −1.192 | 0.0030 |
